# Phonons of ZrCl4 in DFT: Zr5Se4Xe12N24Cl12

Calculated with VASP (r²SCAN+rVV10) and phonopy.

## The displacements

| Run | Atom | Displacement (Å) | Energy above the undisplaced cell (meV) | Restoring force over displacement (eV/Å²) | Electronic steps |
| --- | --- | --- | --- | --- | --- |
| 1 | Cl 1 | −0.0083 −0.0142 −0.0114 | 0.51 | 1.519 | 10 |
| 2 | Cl 1 | −0.0083 0.0142 −0.0114 | 2.57 | 14.393 | 10 |
| 3 | Cl 1 | 0.0066 0.0000 −0.0189 | 1.25 | 3.506 | 10 |
| 4 | Cl 5 | −0.0083 −0.0142 −0.0114 | 0.34 | 1.884 | 10 |
| 5 | Cl 5 | −0.0083 0.0142 −0.0114 | 1.08 | 5.829 | 10 |
| 6 | Cl 5 | 0.0066 0.0000 −0.0189 | 1.70 | 6.343 | 10 |
| 7 | Zr 33 | −0.0083 −0.0142 −0.0114 | 3.46 | 18.320 | 10 |
| 8 | Zr 33 | 0.0066 0.0000 −0.0189 | 3.00 | 15.037 | 10 |
| 9 | Cl 1 | 0.0083 0.0142 0.0114 | 0.09 | 1.465 | 10 |
| 10 | Cl 1 | 0.0083 −0.0142 0.0114 | 3.43 | 15.610 | 11 |
| 11 | Cl 1 | −0.0066 0.0000 0.0189 | 0.14 | 3.436 | 10 |
| 12 | Cl 5 | 0.0083 0.0142 0.0114 | 0.41 | 1.885 | 10 |
| 13 | Cl 5 | 0.0083 −0.0142 0.0114 | 1.18 | 5.472 | 10 |
| 14 | Cl 5 | −0.0066 0.0000 0.0189 | 0.90 | 6.622 | 10 |
| 15 | Zr 33 | 0.0083 0.0142 0.0114 | 3.60 | 17.128 | 10 |
| 16 | Zr 33 | −0.0066 0.0000 0.0189 | 3.00 | 15.035 | 10 |

## The run that the report quotes

```
DAV:   4    -0.464273783162E+03   -0.10722E-02   -0.17710E-02   544   0.472E-01    0.338E-01
DAV:   5    -0.464273857391E+03   -0.74229E-04   -0.25523E-03   504   0.143E-01    0.118E-01
DAV:   6    -0.464273785514E+03    0.71877E-04   -0.89264E-04   520   0.876E-02    0.469E-02
DAV:   7    -0.464273771201E+03    0.14313E-04   -0.83110E-05   480   0.288E-02    0.259E-02
DAV:   8    -0.464273770406E+03    0.79581E-06   -0.58121E-05   528   0.192E-02    0.898E-03
DAV:   9    -0.464273764206E+03    0.61992E-05   -0.14829E-05   432   0.125E-02    0.480E-03
DAV:  10    -0.464273765284E+03   -0.10777E-05   -0.34106E-06   352   0.490E-03
   1 F= -.46427377E+03 E0= -.46427377E+03  d E =-.854475E-28
```

```
  FREE ENERGIE OF THE ION-ELECTRON SYSTEM (eV)
  ---------------------------------------------------
  free  energy   TOTEN  =      -464.27376528 eV

  energy  without entropy=     -464.27376528  energy(sigma->0) =     -464.27376528
 POSITION                                       TOTAL-FORCE (eV/Angst)
 -----------------------------------------------------------------------------------
     -2.76198     -4.63663     -5.79168        -0.033465      0.021586      0.017370
     -0.72155     -4.63663    -11.65996        -0.032304      0.017481      0.019051
     -0.72155      2.70427    -11.65996        -0.035924      0.027416      0.015615
     -2.76198      2.70427     -5.79168        -0.027766      0.012501      0.026380
     -0.67120     -0.80290     -2.95070         0.055659      0.002446     -0.039175
      1.36923     -0.80290     -8.81898        -0.029149     -0.001577      0.022309
     -2.89550     -0.80290    -14.69509        -0.025581      0.001399      0.012950
     -4.93593     -0.80290     -8.82681        -0.024587      0.001689      0.013169
     -3.77740      0.80290    -20.53808         0.026038     -0.001033     -0.013640
     -5.81783      0.80290    -14.66980         0.022400     -0.001352     -0.012323
     -1.55310      0.80290     -8.79369         0.020752     -0.003355     -0.004730
      0.48733      0.80290    -14.66197         0.019797      0.005221     -0.020965
     -1.68662      4.63663    -17.69709        -0.010792      0.041855     -0.085023
     -3.72705      4.63663    -11.82882         0.033292     -0.020891     -0.013495
     -3.72705     -2.70427    -11.82882         0.030453     -0.018828     -0.018696
     -1.68662     -2.70427    -17.69709         0.034368     -0.020471     -0.016663
     -2.57331     -0.80290     -5.85955         0.020957      0.004243     -0.004497
     -0.53288     -0.80290    -11.72783         0.098856      0.001681     -0.061497
     -4.79761     -0.80290    -17.60394         0.025527      0.001080     -0.013594
     -6.83804     -0.80290    -11.73566         0.024585      0.001312     -0.013868
      0.29866     -2.70427    -14.59410        -0.078634     -0.083262     -0.050785
     -1.74177     -2.70427     -8.72582        -0.032868     -0.018873      0.020933
     -1.74177      4.63663     -8.72582        -0.035766     -0.020980      0.015750
      0.29866      4.63663    -14.59410        -0.031787     -0.019316      0.017836
     -4.74726      2.70427     -8.89468         0.033868      0.022242     -0.015452
     -2.70683      2.70427    -14.76295         0.032673      0.018095     -0.017127
     -2.70683     -4.63663    -14.76295         0.038354      0.027125     -0.008178
     -4.74726     -4.63663     -8.89468         0.030205      0.012182     -0.018909
     -1.87529      0.80290    -17.62923        -0.024186     -0.001843      0.013149
     -3.91572      0.80290    -11.76095        -0.027712     -0.001457      0.014502
      0.34901      0.80290     -5.88484        -0.029419      0.000506      0.022081
      2.38944      0.80290    -11.75312        -0.030211     -0.007933      0.005713
      1.44496     -1.22704    -13.22643        -0.052796     -0.009663      0.300054
     -0.60204     -1.22704     -7.33926         0.009753     -0.010447     -0.024918
     -4.86677     -1.22704    -13.21537         0.007006     -0.010386      0.006989
     -2.82634     -1.22704    -19.08365        -0.003625     -0.010445     -0.000960
     -5.88699      1.22704    -10.28123         0.001180      0.004107     -0.003882
     -3.84656      1.22704    -16.14951         0.001224      0.016735     -0.003859
      0.41817      1.22704    -10.27340        -0.000226     -0.027778     -0.040693
     -1.62226      1.22704     -4.40512        -0.000150      0.048988     -0.040923
 -----------------------------------------------------------------------------------
    total drift:                                0.000044      0.000752     -0.001732
```

## Frequencies at the wave vectors that the supercell holds, in THz

(0.000, 0.500, 0.500): 1.14 1.24 1.46 1.55 2.23 2.36 2.37 2.42 2.67 3.05 3.10 3.12 3.64 3.80 3.88 4.00 4.41 4.59 5.83 6.24 6.56 6.76 8.37 8.90 8.94 9.13 11.66 11.93 11.98 12.16

(0.500, 0.000, 0.500): 1.23 1.23 1.63 1.63 2.27 2.27 2.66 2.66 3.04 3.04 3.17 3.17 3.46 3.46 4.03 4.03 4.33 4.33 6.43 6.43 6.62 6.62 8.53 8.53 9.06 9.06 11.57 11.57 12.21 12.21

(0.500, 0.500, 0.000): 1.42 1.42 1.58 1.58 2.10 2.10 2.62 2.62 2.82 2.82 3.13 3.13 3.46 3.46 4.08 4.08 4.44 4.44 6.34 6.34 6.59 6.59 8.67 8.67 9.31 9.31 11.67 11.67 11.95 11.95

Further known sources of error: the phonons' missing dipole–dipole term.
